# Ordering by a cluster expansion and Monte Carlo: Nb2V6SnO21

DFT here is VASP in r²SCAN+rVV10.

## The cells

The lattice of Nb2V6SnO21 (F3), in its primitive cell (Å, degrees and fractional coordinates), with the shared sites' fillings V 0.667, Nb 0.222, Sn 0.111
Cc; a 4.912, b 6.575, c 7.122, α 93.2, β 90.0, γ 111.9
V/Nb/Sn 0.964 0.908 0.626
V/Nb/Sn 0.945 0.908 0.126
V/Nb/Sn 0.660 0.297 0.745
V/Nb/Sn 0.336 0.692 0.821
V/Nb/Sn 0.637 0.297 0.245
V/Nb/Sn 0.356 0.692 0.321
O 0.530 0.735 0.553
O 0.778 0.301 0.974
O 0.335 0.003 0.748
O 0.062 0.448 0.324
O 0.768 0.863 0.889
O 0.096 0.863 0.389
O 0.386 0.448 0.824
O 0.624 0.598 0.198
O 0.912 0.156 0.625
O 0.974 0.598 0.698
O 0.244 0.156 0.125
O 0.668 0.003 0.248
O 0.523 0.301 0.474
O 0.205 0.735 0.053

The last line of VASP's OSZICAR on the fine mesh, in eV for the primitive cell
O1, 60 atoms: 1 F= -.73698576E+03 E0= -.73698576E+03  d E =-.157918E-11  mag=     3.9976
O2, 60 atoms: 1 F= -.73684809E+03 E0= -.73684809E+03  d E =-.172365E-11  mag=     1.9968
O3, 60 atoms: 1 F= -.73682252E+03 E0= -.73682252E+03  d E =-.380949E-25  mag=     3.9990
O4, 60 atoms: 1 F= -.73679164E+03 E0= -.73679164E+03  d E =-.241761E-11  mag=     4.0000
O5, 60 atoms: 1 F= -.73678663E+03 E0= -.73678663E+03  d E =-.742321E-12  mag=     3.9975
O6, 60 atoms: 1 F= -.73675520E+03 E0= -.73675520E+03  d E =-.376311E-18  mag=     3.9995
O7, 60 atoms: 1 F= -.73671857E+03 E0= -.73671854E+03  d E =-.718257E-04  mag=     4.0026
O8, 60 atoms: 1 F= -.73667083E+03 E0= -.73667083E+03  d E =-.445629E-14  mag=     4.0004
O9, 60 atoms: 1 F= -.73663206E+03 E0= -.73663206E+03  d E =-.201044E-13  mag=     4.0000
O10, 60 atoms: 1 F= -.73662795E+03 E0= -.73662795E+03  d E =-.225171E-14  mag=     3.9981
O11, 60 atoms: 1 F= -.73654282E+03 E0= -.73654282E+03  d E =-.391771E-19  mag=     3.9988
O12, 60 atoms: 1 F= -.73653754E+03 E0= -.73653754E+03  d E =-.576407E-30  mag=     4.0001
O13, 60 atoms: 1 F= -.73563592E+03 E0= -.73557747E+03  d E =-.116898E+00

Orderings in DFT, in meV per atom from the lowest. Those without an earlier name are named O with their rank
| Ordering | Atoms | Space group | Volume (Å³/atom) | Gap in r²SCAN+rVV10 (eV) | DFT | Predicted with it left out |
| --- | --- | --- | --- | --- | --- | --- |
| O1 | 60 | P1 | 10.64 | 0.513 | 0.00 | 5.62 |
| O2 | 60 | P1 | 10.61 | 0.461 | 2.29 | 6.90 |
| O3 | 60 | P1 | 10.58 | 0.445 | 2.72 | 5.92 |
| O4 | 60 | P1 | 10.62 | 0.645 | 3.24 | 5.81 |
| O5 | 60 | P1 | 10.60 | 0.445 | 3.32 | 4.53 |
| O6 | 60 | P1 | 10.60 | 0.544 | 3.84 | 4.19 |
| O7 | 60 | P1 | 10.62 | 0.439 | 4.45 | 6.46 |
| O8 | 60 | P1 | 10.73 | 0.494 | 5.25 | 7.52 |
| O9 | 60 | P1 | 10.64 | 0.530 | 5.89 | 4.83 |
| O10 | 60 | P1 | 10.64 | 0.422 | 5.96 | 4.09 |
| O11 | 60 | P1 | 10.64 | 0.529 | 7.38 | 5.89 |
| O12 | 60 | P1 | 10.65 | 0.525 | 7.47 | 7.36 |
| O13 | 60 | P1 | 10.56 | 0.000 | 23.47 | 4.52 |

## The lowest new orderings as DFT relaxed them

O1: a 6.651, b 7.066, c 13.659, α 88.6, β 85.2, γ 86.5
V 0.396 0.631 0.688
Sn 0.423 0.131 0.684
V 0.923 0.744 0.780
V 0.432 0.824 0.887
Nb 0.924 0.256 0.786
V 0.431 0.325 0.887
O 0.439 0.552 0.827
O 0.952 0.967 0.743
O 0.103 0.747 0.893
O 0.566 0.328 0.981
O 0.387 0.876 0.752
O 0.174 0.394 0.967
O 0.678 0.828 0.872
O 0.604 0.203 0.796
O 0.146 0.625 0.699
O 0.729 0.705 0.674
O 0.917 0.129 0.916
O 0.211 0.258 0.780
O 0.858 0.494 0.827
O 0.337 0.055 0.929
Nb 0.755 0.617 0.345
V 0.734 0.127 0.354
Nb 0.271 0.746 0.451
V 0.760 0.807 0.559
V 0.207 0.230 0.461
V 0.742 0.319 0.551
O 0.773 0.564 0.490
O 0.292 0.987 0.403
O 0.437 0.752 0.558
O 0.896 0.312 0.645
O 0.729 0.897 0.409
O 0.505 0.397 0.630
O 0.008 0.820 0.538
O 0.950 0.201 0.454
O 0.476 0.627 0.359
O 0.059 0.698 0.341
O 0.243 0.131 0.574
O 0.574 0.253 0.438
O 0.207 0.464 0.484
O 0.669 0.048 0.591
V 0.082 0.630 0.007
Nb 0.069 0.124 0.022
Sn 0.585 0.728 0.114
V 0.089 0.821 0.224
V 0.582 0.222 0.124
V 0.108 0.322 0.214
O 0.117 0.546 0.157
O 0.630 0.994 0.073
O 0.787 0.749 0.221
O 0.236 0.318 0.311
O 0.060 0.874 0.081
O 0.850 0.376 0.297
O 0.338 0.827 0.206
O 0.277 0.195 0.125
O 0.835 0.614 0.024
O 0.390 0.701 0.003
O 0.602 0.121 0.256
O 0.893 0.250 0.114
O 0.548 0.460 0.158
O 0.003 0.044 0.263
Energy 0.00 meV per atom.

O2: a 4.906, b 9.428, c 14.439, α 98.4, β 89.8, γ 105.4
V 0.487 0.948 0.432
Nb 0.632 0.289 0.603
V 0.534 0.048 0.184
Sn 0.942 0.885 0.295
V 0.691 0.401 0.348
Nb 0.130 0.229 0.457
O 0.208 0.050 0.393
O 0.594 0.916 0.109
O 0.427 0.160 0.082
O 0.977 0.314 0.374
O 0.241 0.778 0.326
O 0.718 0.115 0.492
O 0.180 0.981 0.199
O 0.514 0.343 0.469
O 0.902 0.186 0.182
O 0.654 0.005 0.299
O 0.433 0.536 0.346
O 0.935 0.503 0.253
O 0.494 0.264 0.278
O 0.039 0.397 0.563
V 0.803 0.625 0.762
V 0.948 0.930 0.925
V 0.881 0.738 0.520
V 0.269 0.573 0.627
V 0.015 0.065 0.687
V 0.456 0.898 0.790
O 0.516 0.725 0.730
O 0.909 0.597 0.445
O 0.738 0.838 0.422
O 0.322 0.971 0.711
O 0.557 0.467 0.662
O 0.062 0.794 0.824
O 0.487 0.645 0.549
O 0.823 0.999 0.799
O 0.269 0.869 0.508
O 0.011 0.673 0.634
O 0.778 0.194 0.681
O 0.248 0.170 0.584
O 0.849 0.920 0.611
O 0.376 0.054 0.894
Nb 0.133 0.260 0.095
V 0.306 0.609 0.266
Nb 0.207 0.403 0.843
V 0.599 0.216 0.955
V 0.355 0.719 0.021
Sn 0.775 0.547 0.127
O 0.865 0.371 0.052
O 0.265 0.246 0.769
O 0.082 0.506 0.752
O 0.628 0.645 0.031
O 0.897 0.109 0.986
O 0.371 0.449 0.160
O 0.819 0.294 0.874
O 0.176 0.678 0.127
O 0.603 0.535 0.842
O 0.359 0.330 0.964
O 0.099 0.865 0.004
O 0.593 0.835 0.920
O 0.150 0.589 0.943
O 0.667 0.708 0.223
Energy 2.29 meV per atom.

## Every temperature

Canonical Monte Carlo (mchammer), cooling 16 boxes of 12×6×4 cells with 1728 shared sites, for about 72 kept sweeps at each temperature. Energies are from the lowest ordering in DFT, and ± is the standard error over the boxes. Vibrations are left out. The random limit, as the mean of 60 random fillings of one box, has 6.44 meV per atom (its height over that ordering's fitted energy varies by ± 1.09 over refits), and an entropy of 0.2546 k per atom, from which the rest is integrated. Its error grows on cooling, and can take it below zero
| T (K) | Energy (meV/atom) | Heat capacity (k per shared site) | Entropy (k/atom) | Free energy (meV/atom) |
| --- | --- | --- | --- | --- |
| 40000 | 6.47 ± 0.00 | 0.000 ± 0.000 | 0.2546 | −871.15 |
| 16000 | 6.44 ± 0.01 | 0.000 ± 0.000 | 0.2546 | −344.59 |
| 9000 | 6.39 ± 0.00 | 0.000 ± 0.000 | 0.2545 | −191.02 |
| 6000 | 6.34 ± 0.00 | 0.001 ± 0.000 | 0.2545 | −125.23 |
| 4000 | 6.25 ± 0.00 | 0.002 ± 0.000 | 0.2543 | −81.39 |
| 3000 | 6.17 ± 0.00 | 0.004 ± 0.000 | 0.2540 | −59.49 |
| 2400 | 6.10 ± 0.00 | 0.006 ± 0.000 | 0.2537 | −46.36 |
| 2000 | 6.03 ± 0.00 | 0.009 ± 0.000 | 0.2533 | −37.62 |
| 1700 | 5.95 ± 0.00 | 0.011 ± 0.000 | 0.2528 | −31.08 |
| 1450 | 5.86 ± 0.00 | 0.016 ± 0.001 | 0.2521 | −25.64 |
| 1200 | 5.73 ± 0.00 | 0.021 ± 0.001 | 0.2510 | −20.22 |
| 1050 | 5.63 ± 0.00 | 0.028 ± 0.001 | 0.2500 | −16.98 |
| 900 | 5.52 ± 0.00 | 0.035 ± 0.002 | 0.2486 | −13.76 |
| 780 | 5.38 ± 0.00 | 0.047 ± 0.002 | 0.2467 | −11.20 |
| 680 | 5.25 ± 0.00 | 0.054 ± 0.002 | 0.2446 | −9.08 |
| 600 | 5.11 ± 0.00 | 0.073 ± 0.004 | 0.2421 | −7.40 |
| 520 | 4.95 ± 0.00 | 0.087 ± 0.006 | 0.2387 | −5.75 |
| 450 | 4.78 ± 0.00 | 0.097 ± 0.006 | 0.2346 | −4.32 |
| 390 | 4.60 ± 0.00 | 0.127 ± 0.006 | 0.2296 | −3.12 |
| 340 | 4.42 ± 0.00 | 0.147 ± 0.008 | 0.2238 | −2.14 |
| 300 | 4.26 ± 0.00 | 0.159 ± 0.007 | 0.2179 | −1.38 |
| 260 | 4.06 ± 0.00 | 0.169 ± 0.008 | 0.2099 | −0.64 |
| 225 | 3.90 ± 0.00 | 0.207 ± 0.012 | 0.2018 | −0.02 |
| 195 | 3.73 ± 0.00 | 0.223 ± 0.009 | 0.1929 | 0.49 |
| 170 | 3.59 ± 0.00 | 0.204 ± 0.012 | 0.1839 | 0.90 |
| 145 | 3.46 ± 0.00 | 0.195 ± 0.008 | 0.1737 | 1.29 |
| 125 | 3.35 ± 0.00 | 0.208 ± 0.010 | 0.1645 | 1.58 |
| 105 | 3.23 ± 0.00 | 0.222 ± 0.010 | 0.1527 | 1.85 |
| 97 | 3.19 ± 0.00 | 0.244 ± 0.006 | 0.1471 | 1.96 |
| 93 | 3.16 ± 0.00 | 0.283 ± 0.011 | 0.1436 | 2.01 |
| 90 | 3.13 ± 0.00 | 0.315 ± 0.012 | 0.1407 | 2.04 |
| 86 | 3.10 ± 0.00 | 0.331 ± 0.015 | 0.1364 | 2.09 |
| 82 | 3.06 ± 0.00 | 0.375 ± 0.017 | 0.1305 | 2.14 |
| 78 | 3.01 ± 0.00 | 0.489 ± 0.030 | 0.1232 | 2.18 |
| 75 | 2.97 ± 0.00 | 0.485 ± 0.030 | 0.1177 | 2.21 |
| 71 | 2.90 ± 0.00 | 0.536 ± 0.030 | 0.1057 | 2.25 |
| 67 | 2.83 ± 0.01 | 0.493 ± 0.034 | 0.0945 | 2.28 |
| 62 | 2.74 ± 0.01 | 0.464 ± 0.048 | 0.0787 | 2.32 |
| 60 | 2.70 ± 0.01 | 0.421 ± 0.047 | 0.0716 | 2.33 |
| 50 | 2.62 ± 0.00 | 0.185 ± 0.025 | 0.0531 | 2.39 |
| 40 | 2.58 ± 0.00 | 0.094 ± 0.018 | 0.0424 | 2.43 |

Order of V/Nb/Sn in those boxes. α is the Warren–Cowley parameter of a shell, with its number of neighbours: negative where unlike neighbours are commoner than by chance. The strongest wave's share of the occupations' variance, and the correlation beyond a quarter of the box along each axis (a root mean square), are near 0 without long-range order. Both leave out the order that comes from each element's preference for kinds of site, which the next table has, so they are also 0 in a crystal that is fully ordered in that way
| T (K) | α at 3.08 Å (0.667) | α at 3.22 Å (0.667) | α at 3.50 Å (6) | α at 3.76 Å (0.667) | α at 3.87 Å (0.667) | Strongest wave | Far along a | Far along b | Far along c |
| --- | --- | --- | --- | --- | --- | --- | --- | --- | --- |
| 40000 | 0.004 | −0.004 | −0.001 | 0.000 | 0.002 | 0.014 | 0.02 | 0.02 | 0.02 |
| 16000 | 0.008 | 0.004 | −0.001 | 0.000 | −0.007 | 0.014 | 0.02 | 0.02 | 0.02 |
| 9000 | 0.016 | 0.013 | −0.002 | −0.001 | −0.004 | 0.014 | 0.02 | 0.02 | 0.02 |
| 6000 | 0.018 | 0.020 | −0.002 | −0.003 | −0.013 | 0.014 | 0.02 | 0.02 | 0.02 |
| 4000 | 0.027 | 0.026 | −0.002 | −0.002 | −0.022 | 0.014 | 0.02 | 0.02 | 0.02 |
| 3000 | 0.032 | 0.036 | −0.003 | −0.009 | −0.026 | 0.014 | 0.02 | 0.02 | 0.02 |
| 2400 | 0.045 | 0.041 | −0.003 | −0.012 | −0.033 | 0.015 | 0.02 | 0.02 | 0.02 |
| 2000 | 0.050 | 0.056 | −0.003 | −0.013 | −0.035 | 0.014 | 0.02 | 0.02 | 0.02 |
| 1700 | 0.056 | 0.055 | −0.004 | −0.011 | −0.045 | 0.014 | 0.02 | 0.02 | 0.02 |
| 1450 | 0.067 | 0.069 | −0.004 | −0.022 | −0.050 | 0.014 | 0.02 | 0.02 | 0.02 |
| 1200 | 0.086 | 0.081 | −0.008 | −0.026 | −0.062 | 0.014 | 0.02 | 0.02 | 0.02 |
| 1050 | 0.094 | 0.090 | −0.007 | −0.035 | −0.072 | 0.014 | 0.02 | 0.02 | 0.02 |
| 900 | 0.102 | 0.104 | −0.009 | −0.041 | −0.080 | 0.014 | 0.02 | 0.02 | 0.02 |
| 780 | 0.118 | 0.114 | −0.012 | −0.046 | −0.088 | 0.014 | 0.02 | 0.02 | 0.02 |
| 680 | 0.126 | 0.121 | −0.012 | −0.059 | −0.098 | 0.014 | 0.02 | 0.02 | 0.02 |
| 600 | 0.141 | 0.142 | −0.015 | −0.077 | −0.114 | 0.014 | 0.02 | 0.02 | 0.02 |
| 520 | 0.163 | 0.159 | −0.021 | −0.089 | −0.131 | 0.014 | 0.02 | 0.02 | 0.02 |
| 450 | 0.183 | 0.177 | −0.024 | −0.115 | −0.152 | 0.014 | 0.02 | 0.02 | 0.02 |
| 390 | 0.194 | 0.191 | −0.031 | −0.135 | −0.173 | 0.014 | 0.02 | 0.02 | 0.02 |
| 340 | 0.215 | 0.212 | −0.035 | −0.158 | −0.194 | 0.014 | 0.02 | 0.02 | 0.02 |
| 300 | 0.232 | 0.230 | −0.041 | −0.183 | −0.212 | 0.014 | 0.02 | 0.02 | 0.02 |
| 260 | 0.252 | 0.250 | −0.049 | −0.214 | −0.240 | 0.014 | 0.02 | 0.02 | 0.02 |
| 225 | 0.268 | 0.267 | −0.057 | −0.244 | −0.257 | 0.014 | 0.02 | 0.02 | 0.02 |
| 195 | 0.286 | 0.284 | −0.065 | −0.273 | −0.279 | 0.014 | 0.02 | 0.02 | 0.03 |
| 170 | 0.298 | 0.296 | −0.074 | −0.295 | −0.303 | 0.015 | 0.02 | 0.02 | 0.03 |
| 145 | 0.310 | 0.308 | −0.086 | −0.319 | −0.319 | 0.016 | 0.02 | 0.02 | 0.03 |
| 125 | 0.309 | 0.308 | −0.100 | −0.325 | −0.326 | 0.017 | 0.02 | 0.02 | 0.04 |
| 105 | 0.304 | 0.303 | −0.121 | −0.325 | −0.334 | 0.022 | 0.03 | 0.03 | 0.06 |
| 97 | 0.296 | 0.296 | −0.132 | −0.318 | −0.338 | 0.027 | 0.03 | 0.03 | 0.07 |
| 93 | 0.290 | 0.290 | −0.139 | −0.313 | −0.334 | 0.028 | 0.03 | 0.03 | 0.09 |
| 90 | 0.284 | 0.284 | −0.146 | −0.307 | −0.335 | 0.032 | 0.03 | 0.03 | 0.10 |
| 86 | 0.274 | 0.273 | −0.156 | −0.297 | −0.331 | 0.037 | 0.04 | 0.03 | 0.11 |
| 82 | 0.257 | 0.257 | −0.169 | −0.281 | −0.329 | 0.046 | 0.04 | 0.04 | 0.14 |
| 78 | 0.236 | 0.236 | −0.186 | −0.260 | −0.332 | 0.062 | 0.06 | 0.05 | 0.18 |
| 75 | 0.220 | 0.219 | −0.198 | −0.244 | −0.343 | 0.077 | 0.09 | 0.06 | 0.20 |
| 71 | 0.182 | 0.182 | −0.224 | −0.207 | −0.321 | 0.131 | 0.16 | 0.09 | 0.27 |
| 67 | 0.149 | 0.148 | −0.247 | −0.173 | −0.338 | 0.174 | 0.24 | 0.11 | 0.34 |
| 62 | 0.100 | 0.100 | −0.278 | −0.125 | −0.380 | 0.232 | 0.34 | 0.14 | 0.42 |
| 60 | 0.080 | 0.080 | −0.291 | −0.105 | −0.402 | 0.279 | 0.40 | 0.19 | 0.45 |
| 50 | 0.032 | 0.032 | −0.322 | −0.057 | −0.435 | 0.337 | 0.49 | 0.23 | 0.53 |
| 40 | 0.010 | 0.010 | −0.335 | −0.035 | −0.444 | 0.360 | 0.52 | 0.25 | 0.56 |

The three sizes side by side, as 4×3×3 / 6×4×4 / 12×6×4 cells, with about 1784 / 448 / 72 kept sweeps at each temperature. A larger box whose energy stays above a smaller one's may have fallen out of equilibrium, and its entropy is then too high
| T (K) | Energy (meV/atom) | Heat capacity (k per shared site) | Strongest wave of V/Nb/Sn |
| --- | --- | --- | --- |
| 40000 | 6.47 / 6.48 / 6.47 | 0.00 / 0.00 / 0.00 | 0.09 / 0.04 / 0.01 |
| 16000 | 6.44 / 6.43 / 6.44 | 0.00 / 0.00 / 0.00 | 0.09 / 0.04 / 0.01 |
| 9000 | 6.39 / 6.39 / 6.39 | 0.00 / 0.00 / 0.00 | 0.09 / 0.04 / 0.01 |
| 6000 | 6.33 / 6.33 / 6.34 | 0.00 / 0.00 / 0.00 | 0.09 / 0.04 / 0.01 |
| 4000 | 6.25 / 6.25 / 6.25 | 0.00 / 0.00 / 0.00 | 0.09 / 0.04 / 0.01 |
| 3000 | 6.18 / 6.18 / 6.17 | 0.00 / 0.00 / 0.00 | 0.09 / 0.04 / 0.01 |
| 2400 | 6.10 / 6.10 / 6.10 | 0.01 / 0.01 / 0.01 | 0.09 / 0.04 / 0.01 |
| 2000 | 6.02 / 6.02 / 6.03 | 0.01 / 0.01 / 0.01 | 0.09 / 0.04 / 0.01 |
| 1700 | 5.94 / 5.95 / 5.95 | 0.01 / 0.01 / 0.01 | 0.09 / 0.04 / 0.01 |
| 1450 | 5.85 / 5.86 / 5.86 | 0.02 / 0.02 / 0.02 | 0.09 / 0.04 / 0.01 |
| 1200 | 5.73 / 5.74 / 5.73 | 0.02 / 0.02 / 0.02 | 0.09 / 0.04 / 0.01 |
| 1050 | 5.63 / 5.64 / 5.63 | 0.03 / 0.03 / 0.03 | 0.09 / 0.04 / 0.01 |
| 900 | 5.50 / 5.51 / 5.52 | 0.04 / 0.04 / 0.03 | 0.09 / 0.04 / 0.01 |
| 780 | 5.38 / 5.38 / 5.38 | 0.05 / 0.05 / 0.05 | 0.09 / 0.04 / 0.01 |
| 680 | 5.24 / 5.25 / 5.25 | 0.06 / 0.06 / 0.05 | 0.09 / 0.04 / 0.01 |
| 600 | 5.11 / 5.12 / 5.11 | 0.07 / 0.07 / 0.07 | 0.09 / 0.04 / 0.01 |
| 520 | 4.94 / 4.95 / 4.95 | 0.09 / 0.09 / 0.09 | 0.09 / 0.04 / 0.01 |
| 450 | 4.76 / 4.77 / 4.78 | 0.11 / 0.11 / 0.10 | 0.09 / 0.04 / 0.01 |
| 390 | 4.59 / 4.59 / 4.60 | 0.13 / 0.13 / 0.13 | 0.09 / 0.04 / 0.01 |
| 340 | 4.41 / 4.41 / 4.42 | 0.15 / 0.15 / 0.15 | 0.09 / 0.04 / 0.01 |
| 300 | 4.24 / 4.25 / 4.26 | 0.17 / 0.17 / 0.16 | 0.09 / 0.04 / 0.01 |
| 260 | 4.06 / 4.07 / 4.06 | 0.19 / 0.18 / 0.17 | 0.09 / 0.04 / 0.01 |
| 225 | 3.87 / 3.89 / 3.90 | 0.21 / 0.21 / 0.21 | 0.09 / 0.04 / 0.01 |
| 195 | 3.72 / 3.72 / 3.73 | 0.21 / 0.22 / 0.22 | 0.09 / 0.04 / 0.01 |
| 170 | 3.58 / 3.59 / 3.59 | 0.21 / 0.21 / 0.20 | 0.09 / 0.04 / 0.01 |
| 145 | 3.45 / 3.45 / 3.46 | 0.21 / 0.20 / 0.19 | 0.09 / 0.04 / 0.02 |
| 125 | 3.34 / 3.35 / 3.35 | 0.21 / 0.20 / 0.21 | 0.09 / 0.04 / 0.02 |
| 105 | 3.22 / 3.24 / 3.23 | 0.26 / 0.22 / 0.22 | 0.11 / 0.05 / 0.02 |
| 97 | 3.16 / 3.18 / 3.19 | 0.31 / 0.28 / 0.24 | 0.12 / 0.06 / 0.03 |
| 93 | 3.13 / 3.15 / 3.16 | 0.33 / 0.30 / 0.28 | 0.13 / 0.06 / 0.03 |
| 90 | 3.10 / 3.13 / 3.13 | 0.38 / 0.33 / 0.31 | 0.14 / 0.07 / 0.03 |
| 86 | 3.06 / 3.09 / 3.10 | 0.44 / 0.38 / 0.33 | 0.17 / 0.08 / 0.04 |
| 82 | 3.02 / 3.05 / 3.06 | 0.49 / 0.48 / 0.38 | 0.19 / 0.10 / 0.05 |
| 78 | 2.96 / 3.00 / 3.01 | 0.60 / 0.53 / 0.49 | 0.23 / 0.12 / 0.06 |
| 75 | 2.91 / 2.95 / 2.97 | 0.60 / 0.69 / 0.49 | 0.26 / 0.16 / 0.08 |
| 71 | 2.85 / 2.88 / 2.90 | 0.63 / 0.73 / 0.54 | 0.31 / 0.21 / 0.13 |
| 67 | 2.78 / 2.80 / 2.83 | 0.63 / 0.73 / 0.49 | 0.37 / 0.28 / 0.17 |
| 62 | 2.70 / 2.72 / 2.74 | 0.56 / 0.57 / 0.46 | 0.43 / 0.34 / 0.23 |
| 60 | 2.67 / 2.69 / 2.70 | 0.48 / 0.47 / 0.42 | 0.45 / 0.36 / 0.28 |
| 50 | 2.58 / 2.59 / 2.62 | 0.25 / 0.30 / 0.18 | 0.52 / 0.39 / 0.34 |
| 40 | 2.54 / 2.55 / 2.58 | 0.05 / 0.06 / 0.09 | 0.55 / 0.42 / 0.36 |
